# The study of self-trapping for F1-1: K6CaPbSe4O12F2

Its other runs
| Program | Run | Functional | Cutoff or basis | Atoms | k-mesh | Energy (eV) | Levels round the gap (eV) |
| --- | --- | --- | --- | --- | --- | --- | --- |
| VASP | supercell | pbesol | 420 eV | 104 | one point | −555.69755 | −0.456 −0.401 3.529 3.619 |
| VASP | supercell | r2scan+rvv10 | 420 eV | 104 | one point | −1104.62357 | −0.641 −0.572 3.892 3.990 |
| VASP | neutral supercell distorted for a carrier | pbesol | 420 eV | 104 | one point | −554.74664 | 0.007 0.719 3.429 3.543 |
| VASP | neutral supercell distorted for a carrier | pbesol | 420 eV | 104 | one point | −554.85781 | −0.438 0.967 3.477 3.638 |
| VASP | neutral supercell distorted for a carrier | pbesol | 420 eV | 104 | one point | −554.90155 | −0.434 0.925 3.483 3.631 |
| VASP | neutral supercell distorted for a carrier | pbesol | 420 eV | 104 | one point | −554.87443 | −0.439 0.951 3.481 3.637 |
| VASP | neutral supercell distorted for a carrier | pbesol | 420 eV | 104 | one point | −554.78201 | 0.008 0.680 3.429 3.541 |
| VASP | neutral supercell distorted for a carrier | pbesol | 420 eV | 104 | one point | −554.86079 | −0.284 0.808 3.400 3.533 |
| VASP | neutral supercell distorted for a carrier | pbesol | 420 eV | 104 | one point | −554.86759 | −0.439 0.954 3.479 3.636 |
| VASP | neutral supercell distorted for a carrier | pbesol | 420 eV | 104 | one point | −555.02364 | −0.314 0.577 3.530 3.626 |
| VASP | neutral supercell distorted for a carrier | r2scan+rvv10 | 420 eV | 104 | one point | −1103.77267 | −0.537 0.798 3.834 4.019 |
| VASP | neutral supercell distorted for a carrier | r2scan+rvv10 | 420 eV | 104 | one point | −1103.80044 | −0.473 0.711 3.761 3.884 |
| VASP | supercell | pbesol | 420 eV | 104 | one point | −555.69891 | −0.462 −0.396 3.522 3.620 |
| VASP | supercell | pbesol | 420 eV | 104 | one point | −555.69628 | −0.463 −0.402 3.525 3.617 |
